# Tests for magnetic moments: TaTi4NbVPS16Cl4

The nominal charges in TaTi4NbVPS16Cl4 are Ta +5, Ti +4, Nb +5, V +5, P +5, S -2 and Cl -1.

Our DFT code, spin-polarised r²SCAN+U with U in eV of Ti 4.22, V 4.45, polymorph F2 (state F2-1), seeded moments: free atoms (some lines and columns)
Crystal: 56 atoms, lattice volume = 1115.858 Å³
Starting moments: Σ|m| = 6.39 μB on 6 of 56 sites
SCF iter   1: F=-93593.226144 eV  dr2=5.86e2  M=6.560 μB ∫|m|=9.744 μB
SCF iter   2: F=-93991.016744 eV  dr2=1.31e2  M=6.082 μB ∫|m|=8.739 μB
SCF iter   9: F=-94090.557106 eV  dr2=6.00e-1  M=9.185 μB ∫|m|=13.764 μB
SCF iter  16: F=-94091.292406 eV  dr2=3.00e-6  M=10.000 μB ∫|m|=14.867 μB
SCF converged after 16 iterations
Magnetization: 10.0000 μB (221.0000 up, 211.0000 down)
Absolute magnetization: 14.8405 μB (∫|ρ↑−ρ↓|, with the PAW one-centre terms)
E sigma→0 (E₀):  -94091.292406 eV

Our DFT code, spin-polarised r²SCAN+U with U in eV of Ti 4.22, V 4.45, polymorph F2 (state F2-1), a start without moments: nominal charges (some lines and columns)
Crystal: 56 atoms, lattice volume = 1115.858 Å³
SCF iter   1: dr2=3.99e2  M=0.000 μB ∫|m|=0.000 μB
SCF iter   2: dr2=2.35e2  M=0.000 μB ∫|m|=0.000 μB
SCF iter  40: F=-94081.918700 eV  dr2=1.59e-2  M=0.000 μB ∫|m|=0.000 μB
SCF iter  78: F=-94082.078927 eV  dr2=4.67e-5  M=0.000 μB ∫|m|=0.000 μB
SCF converged after 78 iterations
Magnetization: 0.0000 μB (216.0000 up, 216.0000 down)
Absolute magnetization: 0.0000 μB (∫|ρ↑−ρ↓|)
E sigma→0 (E₀):  -94082.078863 eV

Our DFT code, spin-polarised r²SCAN+U with U in eV of Ti 4.22, V 4.45, polymorph F2 (state F2-1), seeded moments: last state (some lines and columns)
Crystal: 56 atoms, lattice volume = 1115.858 Å³
Starting moments: Σ|m| = 12.48 μB on 12 of 56 sites
SCF iter   1: dr2=5.11e2  M=11.304 μB ∫|m|=15.449 μB
SCF iter   2: dr2=8.09e1  M=9.890 μB ∫|m|=13.798 μB
SCF iter  10: F=-94091.238626 eV  dr2=1.26e-2  M=12.000 μB ∫|m|=14.482 μB
SCF iter  18: F=-94091.261939 eV  dr2=1.66e-5  M=12.000 μB ∫|m|=14.826 μB
SCF converged after 18 iterations
Magnetization: 12.0000 μB (222.0000 up, 210.0000 down)
Absolute magnetization: 14.7980 μB (∫|ρ↑−ρ↓|, with the PAW one-centre terms)
E sigma→0 (E₀):  -94091.261939 eV

Our DFT code, spin-polarised r²SCAN+U with U in eV of Ti 4.19, V 4.49, polymorph F3 (state F3-1), seeded moments: free atoms (some lines and columns)
Crystal: 56 atoms, lattice volume = 1115.632 Å³
Starting moments: Σ|m| = 6.37 μB on 6 of 56 sites
SCF iter   1: F=-93602.795485 eV  dr2=5.74e2  M=6.253 μB ∫|m|=9.843 μB
SCF iter   2: F=-93985.170260 eV  dr2=1.37e2  M=6.029 μB ∫|m|=9.215 μB
SCF iter  10: F=-94089.941851 eV  dr2=6.34e-1  M=9.776 μB ∫|m|=11.841 μB
SCF iter  19: F=-94091.083707 eV  dr2=1.13e-6  M=10.000 μB ∫|m|=14.320 μB
SCF converged after 19 iterations
Magnetization: 10.0000 μB (221.0000 up, 211.0000 down)
Absolute magnetization: 14.2984 μB (∫|ρ↑−ρ↓|, with the PAW one-centre terms)
E sigma→0 (E₀):  -94091.082849 eV

Our DFT code, spin-polarised r²SCAN+U with U in eV of Ti 4.19, V 4.49, polymorph F3 (state F3-1), a start without moments: nominal charges (some lines and columns)
Crystal: 56 atoms, lattice volume = 1115.632 Å³
SCF iter   1: dr2=4.48e2  M=0.000 μB ∫|m|=0.000 μB
SCF iter   2: dr2=3.76e2  M=0.000 μB ∫|m|=0.000 μB
SCF iter  10: F=-94032.925435 eV  dr2=7.03e1  M=2.698 μB ∫|m|=13.019 μB
SCF iter  18: F=-94090.704693 eV  dr2=2.76e-6  M=4.000 μB ∫|m|=12.736 μB
SCF converged after 18 iterations
Magnetization: 4.0000 μB (218.0000 up, 214.0000 down)
Absolute magnetization: 12.7059 μB (∫|ρ↑−ρ↓|, with the PAW one-centre terms)
E sigma→0 (E₀):  -94090.704690 eV

Our DFT code, spin-polarised r²SCAN+U with U in eV of Ti 4.19, V 4.49, polymorph F3 (state F3-1), seeded moments: last state (some lines and columns)
Crystal: 56 atoms, lattice volume = 1115.632 Å³
Starting moments: Σ|m| = 11.81 μB on 10 of 56 sites
SCF iter   1: dr2=4.91e2  M=10.409 μB ∫|m|=15.034 μB
SCF iter   2: dr2=9.25e1  M=10.163 μB ∫|m|=13.354 μB
SCF iter  14: F=-94091.063154 eV  dr2=2.94e-2  M=10.000 μB ∫|m|=14.090 μB
SCF iter  26: F=-94091.083338 eV  dr2=1.01e-5  M=10.000 μB ∫|m|=14.331 μB
SCF converged after 26 iterations
Magnetization: 10.0000 μB (221.0000 up, 211.0000 down)
Absolute magnetization: 14.3098 μB (∫|ρ↑−ρ↓|, with the PAW one-centre terms)
E sigma→0 (E₀):  -94091.082449 eV

Our DFT code, spin-polarised r²SCAN+U with U in eV of Ti 4.17, V 4.52, polymorph S42, seeded moments: free atoms (some lines and columns)
Crystal: 56 atoms, lattice volume = 1131.115 Å³
Starting moments: Σ|m| = 5.95 μB on 7 of 56 sites
SCF iter   1: F=-93553.186715 eV  dr2=6.27e2  M=4.954 μB ∫|m|=9.098 μB
SCF iter   2: F=-94009.115690 eV  dr2=1.09e2  M=5.545 μB ∫|m|=8.282 μB
SCF iter  10: F=-94088.503666 eV  dr2=2.78e-1  M=6.999 μB ∫|m|=10.912 μB
SCF iter  19: F=-94089.929567 eV  dr2=1.52e-6  M=11.000 μB ∫|m|=15.645 μB
SCF converged after 19 iterations
Magnetization: 11.0000 μB (221.5000 up, 210.5000 down)
Absolute magnetization: 15.6240 μB (∫|ρ↑−ρ↓|, with the PAW one-centre terms)
E sigma→0 (E₀):  -94089.929567 eV

Our DFT code, spin-polarised r²SCAN+U with U in eV of Ti 4.17, V 4.52, polymorph S42, seeded moments: nominal charges (some lines and columns)
Crystal: 56 atoms, lattice volume = 1131.115 Å³
Starting moments: Σ|m| = 0.12 μB on 1 of 56 sites
SCF iter   1: dr2=5.78e2  M=0.041 μB ∫|m|=0.095 μB
SCF iter   2: dr2=2.52e2  M=0.016 μB ∫|m|=0.064 μB
SCF iter  16: F=-93875.914097 eV  dr2=2.37e2  M=1.268 μB ∫|m|=1.717 μB
SCF iter  31: F=-94088.276784 eV  dr2=7.37e-7  M=6.000 μB ∫|m|=12.900 μB
SCF converged after 31 iterations
Magnetization: 6.0000 μB (219.0000 up, 213.0000 down)
Absolute magnetization: 13.1946 μB (∫|ρ↑−ρ↓|, with the PAW one-centre terms)
E sigma→0 (E₀):  -94088.276784 eV

Our DFT code, spin-polarised r²SCAN+U with U in eV of Ti 4.17, V 4.52, polymorph S42, seeded moments: last state (some lines and columns)
Crystal: 56 atoms, lattice volume = 1131.115 Å³
Starting moments: Σ|m| = 12.6 μB on 12 of 56 sites
SCF iter   1: dr2=5.52e2  M=12.771 μB ∫|m|=17.988 μB
SCF iter   2: dr2=8.99e1  M=10.021 μB ∫|m|=13.610 μB
SCF iter  11: F=-94089.931650 eV  dr2=9.28e-3  M=12.000 μB ∫|m|=15.661 μB
SCF iter  20: F=-94089.936830 eV  dr2=4.39e-6  M=12.000 μB ∫|m|=15.915 μB
SCF converged after 20 iterations
Magnetization: 12.0000 μB (222.0000 up, 210.0000 down)
Absolute magnetization: 15.8941 μB (∫|ρ↑−ρ↓|, with the PAW one-centre terms)
E sigma→0 (E₀):  -94089.936830 eV

Our DFT code, spin-polarised r²SCAN+U with U in eV of Nb 2.9, Ti 4.24, V 4.39, polymorph S75 (state S87), seeded moments: free atoms (some lines and columns)
Crystal: 56 atoms, lattice volume = 1119.122 Å³
Starting moments: Σ|m| = 8.37 μB on 13 of 56 sites
SCF iter   1: F=-93434.700407 eV  dr2=7.51e2  M=9.054 μB ∫|m|=12.878 μB
SCF iter   2: F=-93988.551947 eV  dr2=1.30e2  M=7.539 μB ∫|m|=10.909 μB
SCF iter  23: F=-94084.838302 eV  dr2=1.02e-3  M=12.000 μB ∫|m|=15.188 μB
SCF iter  44: F=-94084.927633 eV  dr2=5.30e-6  M=12.000 μB ∫|m|=15.201 μB
SCF converged after 44 iterations
Magnetization: 12.0000 μB (222.0000 up, 210.0000 down)
Absolute magnetization: 15.1712 μB (∫|ρ↑−ρ↓|, with the PAW one-centre terms)
E sigma→0 (E₀):  -94084.927633 eV

Our DFT code, spin-polarised r²SCAN+U with U in eV of Nb 2.9, Ti 4.24, V 4.39, polymorph S75 (state S87), seeded moments: nominal charges (some lines and columns)
Crystal: 56 atoms, lattice volume = 1119.122 Å³
Starting moments: Σ|m| = 0.19 μB on 1 of 56 sites
SCF iter   1: dr2=6.59e2  M=0.083 μB ∫|m|=0.189 μB
SCF iter   2: dr2=3.35e2  M=0.055 μB ∫|m|=0.140 μB
SCF iter  14: F=-93963.942855 eV  dr2=1.21e2  M=-0.000 μB ∫|m|=2.530 μB
SCF iter  26: F=-94083.183097 eV  dr2=6.28e-7  M=2.000 μB ∫|m|=14.047 μB
SCF converged after 26 iterations
Magnetization: 2.0000 μB (217.0000 up, 215.0000 down)
Absolute magnetization: 14.2115 μB (∫|ρ↑−ρ↓|, with the PAW one-centre terms)
E sigma→0 (E₀):  -94083.183097 eV

Our DFT code, spin-polarised r²SCAN+U with U in eV of Nb 2.9, Ti 4.24, V 4.39, polymorph S75 (state S87), seeded moments: last state (some lines and columns)
Crystal: 56 atoms, lattice volume = 1119.122 Å³
Starting moments: Σ|m| = 13.47 μB on 12 of 56 sites
SCF iter   1: dr2=7.15e2  M=13.716 μB ∫|m|=18.569 μB
SCF iter   2: dr2=9.12e1  M=11.697 μB ∫|m|=14.816 μB
SCF iter  12: F=-94084.790419 eV  dr2=3.89e-2  M=12.000 μB ∫|m|=15.584 μB
SCF iter  22: F=-94084.927173 eV  dr2=1.04e-5  M=12.000 μB ∫|m|=15.198 μB
SCF converged after 22 iterations
Magnetization: 12.0000 μB (222.0000 up, 210.0000 down)
Absolute magnetization: 15.1684 μB (∫|ρ↑−ρ↓|, with the PAW one-centre terms)
E sigma→0 (E₀):  -94084.927173 eV

Our DFT code, spin-polarised r²SCAN+U with U in eV of Ti 4.13, V 4.3, polymorph S78, seeded moments: free atoms (some lines and columns)
Crystal: 56 atoms, lattice volume = 1114.648 Å³
Starting moments: Σ|m| = 6.69 μB on 7 of 56 sites
SCF iter   1: F=-93346.235040 eV  dr2=8.47e2  M=6.761 μB ∫|m|=9.865 μB
SCF iter   2: F=-93978.778920 eV  dr2=1.47e2  M=6.323 μB ∫|m|=9.053 μB
SCF iter  12: F=-94091.520793 eV  dr2=3.45e-2  M=11.000 μB ∫|m|=14.663 μB
SCF iter  22: F=-94091.920383 eV  dr2=4.42e-6  M=10.999 μB ∫|m|=14.391 μB
SCF converged after 22 iterations
Magnetization: 10.9992 μB (221.4996 up, 210.5004 down)
Absolute magnetization: 14.3590 μB (∫|ρ↑−ρ↓|, with the PAW one-centre terms)
E sigma→0 (E₀):  -94091.920201 eV

Our DFT code, spin-polarised r²SCAN+U with U in eV of Ti 4.13, V 4.3, polymorph S78, seeded moments: nominal charges (some lines and columns)
Crystal: 56 atoms, lattice volume = 1114.648 Å³
Starting moments: Σ|m| = 0.16 μB on 1 of 56 sites
SCF iter   1: dr2=7.64e2  M=0.035 μB ∫|m|=0.121 μB
SCF iter   2: dr2=3.31e2  M=0.021 μB ∫|m|=0.125 μB
SCF iter  17: F=-94074.763810 eV  dr2=1.47e1  M=-2.800 μB ∫|m|=6.777 μB
SCF iter  32: F=-94091.753006 eV  dr2=1.46e-6  M=-1.000 μB ∫|m|=14.962 μB
SCF converged after 32 iterations
Magnetization: -1.0000 μB (215.5000 up, 216.5000 down)
Absolute magnetization: 14.9276 μB (∫|ρ↑−ρ↓|, with the PAW one-centre terms)
E sigma→0 (E₀):  -94091.753006 eV

Our DFT code, spin-polarised r²SCAN+U with U in eV of Ti 4.13, V 4.3, polymorph S78, seeded moments: last state (some lines and columns)
Crystal: 56 atoms, lattice volume = 1114.648 Å³
Starting moments: Σ|m| = 12.22 μB on 11 of 56 sites
SCF iter   1: dr2=7.88e2  M=11.494 μB ∫|m|=16.183 μB
SCF iter   2: dr2=1.18e2  M=10.450 μB ∫|m|=13.608 μB
SCF iter   9: dr2=3.50e-2  M=10.988 μB ∫|m|=14.049 μB
SCF iter  16: F=-94091.920307 eV  dr2=8.37e-6  M=10.999 μB ∫|m|=14.333 μB
SCF converged after 16 iterations
Magnetization: 10.9991 μB (221.4996 up, 210.5004 down)
Absolute magnetization: 14.3009 μB (∫|ρ↑−ρ↓|, with the PAW one-centre terms)
E sigma→0 (E₀):  -94091.920119 eV

Our DFT code, spin-polarised r²SCAN+U with U in eV of Nb 2.76, Ti 4.31, V 4.56, polymorph S84, seeded moments: free atoms (some lines and columns)
Crystal: 56 atoms, lattice volume = 1114.681 Å³
Starting moments: Σ|m| = 7.11 μB on 8 of 56 sites
SCF iter   1: F=-93624.759057 eV  dr2=5.43e2  M=6.655 μB ∫|m|=10.679 μB
SCF iter   2: F=-94000.504119 eV  dr2=1.11e2  M=7.255 μB ∫|m|=10.158 μB
SCF iter  28: F=-94082.399680 eV  dr2=1.09e0  M=10.000 μB ∫|m|=15.421 μB
SCF iter  55: F=-94083.590468 eV  dr2=5.39e-6  M=10.000 μB ∫|m|=16.993 μB
SCF converged after 55 iterations
Magnetization: 10.0000 μB (221.0000 up, 211.0000 down)
Absolute magnetization: 16.9745 μB (∫|ρ↑−ρ↓|, with the PAW one-centre terms)
E sigma→0 (E₀):  -94083.589225 eV

Our DFT code, spin-polarised r²SCAN+U with U in eV of Nb 2.76, Ti 4.31, V 4.56, polymorph S84, a start without moments: nominal charges (some lines and columns)
Crystal: 56 atoms, lattice volume = 1114.681 Å³
SCF iter   1: dr2=4.45e2  M=0.000 μB ∫|m|=0.000 μB
SCF iter   2: dr2=1.17e3  M=0.000 μB ∫|m|=0.000 μB
SCF iter  15: F=-94082.284241 eV  dr2=1.15e-1  M=2.342 μB ∫|m|=14.652 μB
SCF iter  28: F=-94082.752363 eV  dr2=2.28e-7  M=3.000 μB ∫|m|=14.355 μB
SCF converged after 28 iterations
Magnetization: 3.0000 μB (217.5000 up, 214.5000 down)
Absolute magnetization: 14.5704 μB (∫|ρ↑−ρ↓|, with the PAW one-centre terms)
E sigma→0 (E₀):  -94082.751651 eV

Our DFT code, spin-polarised r²SCAN+U with U in eV of Nb 2.76, Ti 4.31, V 4.56, polymorph S84, seeded moments: last state (some lines and columns)
Crystal: 56 atoms, lattice volume = 1114.681 Å³
Starting moments: Σ|m| = 14.2 μB on 14 of 56 sites
SCF iter   1: dr2=5.10e2  M=13.429 μB ∫|m|=18.262 μB
SCF iter   2: dr2=9.24e1  M=11.016 μB ∫|m|=15.895 μB
SCF iter  12: F=-94083.486777 eV  dr2=1.35e-3  M=12.000 μB ∫|m|=16.934 μB
SCF iter  23: F=-94083.491131 eV  dr2=4.87e-6  M=12.000 μB ∫|m|=17.413 μB
SCF converged after 23 iterations
Magnetization: 12.0000 μB (222.0000 up, 210.0000 down)
Absolute magnetization: 17.3961 μB (∫|ρ↑−ρ↓|, with the PAW one-centre terms)
E sigma→0 (E₀):  -94083.491085 eV

Our DFT code, spin-polarised r²SCAN+U with U in eV of Nb 2.93, Ti 4.26, V 4.41, polymorph S88, seeded moments: free atoms (some lines and columns)
Crystal: 28 atoms, lattice volume = 556.300 Å³
Starting moments: Σ|m| = 3.5 μB on 6 of 28 sites
SCF iter   1: F=-46886.216891 eV  dr2=1.92e2  M=3.903 μB ∫|m|=6.049 μB
SCF iter   2: F=-47005.147715 eV  dr2=4.98e1  M=4.282 μB ∫|m|=5.620 μB
SCF iter  16: F=-47041.567630 eV  dr2=8.50e-2  M=5.000 μB ∫|m|=6.963 μB
SCF iter  30: F=-47041.683006 eV  dr2=6.35e-6  M=5.000 μB ∫|m|=6.586 μB
SCF converged after 30 iterations
Magnetization: 5.0000 μB (110.5000 up, 105.5000 down)
Absolute magnetization: 6.5725 μB (∫|ρ↑−ρ↓|, with the PAW one-centre terms)
E sigma→0 (E₀):  -47041.683006 eV

Our DFT code, spin-polarised r²SCAN+U with U in eV of Nb 2.93, Ti 4.26, V 4.41, polymorph S88, a start without moments: nominal charges (some lines and columns)
Crystal: 28 atoms, lattice volume = 556.300 Å³
SCF iter   1: dr2=1.56e2  M=0.000 μB ∫|m|=0.000 μB
SCF iter   2: dr2=7.70e1  M=0.000 μB ∫|m|=0.000 μB
SCF iter  23: F=-47037.036949 eV  dr2=3.45e-2  M=0.000 μB ∫|m|=0.000 μB
SCF iter  44: F=-47037.088773 eV  dr2=3.60e-6  M=0.000 μB ∫|m|=0.000 μB
SCF converged after 44 iterations
Magnetization: 0.0000 μB (108.0000 up, 108.0000 down)
Absolute magnetization: 0.0000 μB (∫|ρ↑−ρ↓|)
E sigma→0 (E₀):  -47037.076241 eV

Our DFT code, spin-polarised r²SCAN+U with U in eV of Nb 2.93, Ti 4.26, V 4.41, polymorph S88, seeded moments: last state (some lines and columns)
Crystal: 28 atoms, lattice volume = 556.300 Å³
Starting moments: Σ|m| = 5.51 μB on 5 of 28 sites
SCF iter   1: dr2=1.80e2  M=4.735 μB ∫|m|=7.226 μB
SCF iter   2: dr2=5.35e1  M=5.000 μB ∫|m|=6.286 μB
SCF iter  10: F=-47041.679932 eV  dr2=9.78e-4  M=5.000 μB ∫|m|=6.350 μB
SCF iter  19: F=-47041.682804 eV  dr2=2.22e-6  M=5.000 μB ∫|m|=6.461 μB
SCF converged after 19 iterations
Magnetization: 5.0000 μB (110.5000 up, 105.5000 down)
Absolute magnetization: 6.4480 μB (∫|ρ↑−ρ↓|, with the PAW one-centre terms)
E sigma→0 (E₀):  -47041.682804 eV

Our DFT code, spin-polarised r²SCAN+U with U in eV of Ti 4.14, V 4.21, polymorph S95, seeded moments: free atoms (some lines and columns)
Crystal: 56 atoms, lattice volume = 1113.507 Å³
Starting moments: Σ|m| = 7.02 μB on 10 of 56 sites
SCF iter   1: F=-93265.310148 eV  dr2=9.32e2  M=5.861 μB ∫|m|=10.234 μB
SCF iter   2: F=-93973.070044 eV  dr2=1.55e2  M=6.076 μB ∫|m|=9.259 μB
SCF iter  10: F=-94090.248311 eV  dr2=7.16e-1  M=10.998 μB ∫|m|=13.142 μB
SCF iter  18: F=-94091.953626 eV  dr2=2.13e-6  M=12.000 μB ∫|m|=16.485 μB
SCF converged after 18 iterations
Magnetization: 12.0000 μB (222.0000 up, 210.0000 down)
Absolute magnetization: 16.4563 μB (∫|ρ↑−ρ↓|, with the PAW one-centre terms)
E sigma→0 (E₀):  -94091.953348 eV

Our DFT code, spin-polarised r²SCAN+U with U in eV of Ti 4.14, V 4.21, polymorph S95, seeded moments: nominal charges (some lines and columns)
Crystal: 56 atoms, lattice volume = 1113.507 Å³
Starting moments: Σ|m| = 0.12 μB on 1 of 56 sites
SCF iter   1: dr2=8.35e2  M=0.019 μB ∫|m|=0.095 μB
SCF iter   2: dr2=4.38e2  M=0.000 μB ∫|m|=0.254 μB
SCF iter  14: F=-94089.781528 eV  dr2=3.60e-1  M=4.001 μB ∫|m|=12.180 μB
SCF iter  26: F=-94091.080571 eV  dr2=4.70e-7  M=4.000 μB ∫|m|=14.443 μB
SCF converged after 26 iterations
Magnetization: 4.0000 μB (218.0000 up, 214.0000 down)
Absolute magnetization: 14.6671 μB (∫|ρ↑−ρ↓|, with the PAW one-centre terms)
E sigma→0 (E₀):  -94091.080571 eV

Our DFT code, spin-polarised r²SCAN+U with U in eV of Ti 4.14, V 4.21, polymorph S95, seeded moments: last state (some lines and columns)
Crystal: 56 atoms, lattice volume = 1113.507 Å³
Starting moments: Σ|m| = 13.65 μB on 13 of 56 sites
SCF iter   1: dr2=8.56e2  M=16.234 μB ∫|m|=19.168 μB
SCF iter   2: dr2=1.30e2  M=11.024 μB ∫|m|=14.905 μB
SCF iter   9: dr2=5.80e-2  M=11.976 μB ∫|m|=16.106 μB
SCF iter  17: F=-94091.913920 eV  dr2=2.40e-5  M=12.000 μB ∫|m|=16.528 μB
SCF converged after 17 iterations
Magnetization: 11.9998 μB (221.9999 up, 210.0001 down)
Absolute magnetization: 16.5000 μB (∫|ρ↑−ρ↓|, with the PAW one-centre terms)
E sigma→0 (E₀):  -94091.913734 eV

Our DFT code, spin-polarised r²SCAN+U with U in eV of Ti 4.15, V 4.21, polymorph S97, seeded moments: free atoms (some lines and columns)
Crystal: 56 atoms, lattice volume = 1115.200 Å³
Starting moments: Σ|m| = 6.99 μB on 10 of 56 sites
SCF iter   1: F=-93263.280429 eV  dr2=9.34e2  M=5.899 μB ∫|m|=10.218 μB
SCF iter   2: F=-93971.968301 eV  dr2=1.56e2  M=6.084 μB ∫|m|=9.290 μB
SCF iter  14: F=-94089.377626 eV  dr2=1.66e0  M=10.000 μB ∫|m|=12.330 μB
SCF iter  26: F=-94091.865429 eV  dr2=1.03e-6  M=12.000 μB ∫|m|=16.669 μB
SCF converged after 26 iterations
Magnetization: 11.9999 μB (221.9999 up, 210.0001 down)
Absolute magnetization: 16.6414 μB (∫|ρ↑−ρ↓|, with the PAW one-centre terms)
E sigma→0 (E₀):  -94091.865329 eV

Our DFT code, spin-polarised r²SCAN+U with U in eV of Ti 4.15, V 4.21, polymorph S97, seeded moments: nominal charges (some lines and columns)
Crystal: 56 atoms, lattice volume = 1115.200 Å³
Starting moments: Σ|m| = 0.11 μB on 1 of 56 sites
SCF iter   1: dr2=8.35e2  M=0.018 μB ∫|m|=0.088 μB
SCF iter   2: dr2=3.07e2  M=0.028 μB ∫|m|=0.072 μB
SCF iter  19: F=-94089.355890 eV  dr2=3.87e-1  M=-2.000 μB ∫|m|=10.161 μB
SCF iter  36: F=-94090.802779 eV  dr2=6.07e-7  M=-1.970 μB ∫|m|=14.551 μB
SCF converged after 36 iterations
Magnetization: -1.9698 μB (215.0151 up, 216.9849 down)
Absolute magnetization: 14.7605 μB (∫|ρ↑−ρ↓|, with the PAW one-centre terms)
E sigma→0 (E₀):  -94090.801508 eV

Our DFT code, spin-polarised r²SCAN+U with U in eV of Ti 4.15, V 4.21, polymorph S97, seeded moments: last state (some lines and columns)
Crystal: 56 atoms, lattice volume = 1115.200 Å³
Starting moments: Σ|m| = 13.68 μB on 13 of 56 sites
SCF iter   1: dr2=8.51e2  M=16.478 μB ∫|m|=19.395 μB
SCF iter   2: dr2=1.29e2  M=11.020 μB ∫|m|=14.893 μB
SCF iter   9: dr2=3.96e-2  M=11.995 μB ∫|m|=16.182 μB
SCF iter  17: F=-94091.863176 eV  dr2=1.93e-5  M=12.000 μB ∫|m|=16.580 μB
SCF converged after 17 iterations
Magnetization: 11.9998 μB (221.9999 up, 210.0001 down)
Absolute magnetization: 16.5535 μB (∫|ρ↑−ρ↓|, with the PAW one-centre terms)
E sigma→0 (E₀):  -94091.863075 eV
